# A search for the easiest hydrolysis for S1: Ga3CoCl6

Its self-consistent runs, the preliminary ones and those for corrections included. Energies and band edges depend on the cutoff and k-points, and different programs and functionals share no zero
| Program | Functional | Cutoff (eV) | Cell | Å³/atom | k-points | Energy (eV) | Pressure (GPa) | Largest force (eV/Å) |
| --- | --- | --- | --- | --- | --- | --- | --- | --- |
| VASP | r2scan+rvv10 (spin) | 500 | Ga2Cl4 | 33.356 | 13 | −52.08008 |  | 0.0808 |
| VASP | r2scan+rvv10 | 600 | Ga2Cl4 | 26.085 | 14 | −52.34319 | 0.002 | 0.0257 |
| VASP | r2scan+rvv10 | 600 | Ga2Cl4 | 26.052 | 14 | −52.34869 | −0.006 | 0.0055 |
| VASP | r2scan+rvv10 | 600 | Ga2Cl4 | 26.052 | 74 | −52.34898 | 0.060 | 0.0069 |
| VASP | r2scan+rvv10 (spin) | 500 | Ga8Cl16 | 28.628 | 6 | −208.41848 |  | 0.0902 |
| VASP | r2scan+rvv10 | 600 | Ga8Cl16 | 26.323 | 5 | −208.68210 | −0.039 | 0.0058 |
| VASP | r2scan+rvv10 | 600 | Ga8Cl16 | 26.323 | 16 | −208.68247 | 0.005 | 0.0064 |
| VASP | r2scan+rvv10 | 600 | O1H2 | 650.000 | 1 | −15.06425 | −0.002 | 0.0013 |
| VASP | r2scan+rvv10 | 600 | O1H2 | 650.000 | 1 | −15.06426 | −0.002 | 0.0012 |
| VASP | r2scan+rvv10 | 600 | Cl1H1 | 975.000 | 1 | −10.09777 | −0.000 | 0.0006 |
| VASP | r2scan+rvv10 | 600 | Cl1H1 | 975.000 | 1 | −10.09772 | −0.000 | 0.0006 |
| VASP | r2scan+rvv10 (spin) | 500 | Ga4Cl4O4 | 20.616 | 10 | −111.14818 |  | 0.1175 |
| VASP | r2scan+rvv10 | 600 | Ga4Cl4O4 | 19.549 | 8 | −111.21650 | −0.026 | 0.0089 |
| VASP | r2scan+rvv10 | 600 | Ga4Cl4O4 | 19.549 | 24 | −111.21914 | 0.001 | 0.0083 |
| VASP | r2scan+rvv10 (spin) | 500 | Co1Cl2 | 23.249 | 10 | −28.51594 |  | 0.0247 |
| VASP | r2scan+rvv10 (spin) | 600 | Co1Cl2 | 20.544 | 8 | −28.60235 | 0.003 | 0.0051 |
| VASP | r2scan+rvv10 (spin) | 600 | Co1Cl2 | 20.480 | 8 | −28.60209 | 0.228 | 0.0023 |
| VASP | r2scan+rvv10 | 500 | Co1Cl2 | 20.480 | 10 | −27.00950 |  | 0.7703 |
| VASP | r2scan+rvv10 (spin) | 500 | Co1Cl2 | 20.480 | 10 | −28.55981 |  | 0.0020 |
| VASP | r2scan+rvv10 (spin) | 500 | Co2Cl4 | 20.480 | 13 | −57.09523 |  | 0.0159 |
| VASP | r2scan+rvv10 (spin) | 500 | Co2Cl4 | 20.480 | 8 | −57.12447 |  | 0.0072 |
| VASP | r2scan+rvv10 (spin) | 500 | Co1Cl2 | 20.480 | 16 | −28.55935 |  | 0.0022 |
| VASP | r2scan+rvv10 (spin) | 500 | Co2Cl4 | 20.480 | 21 | −57.09780 |  | 0.0147 |
| VASP | r2scan+rvv10 (spin) | 500 | Co1Cl2 | 20.480 | 20 | −28.55967 |  | 0.0020 |
| VASP | r2scan+rvv10 (spin) | 600 | Co2Cl4 | 20.480 | 21 | −57.20839 | 0.012 | 0.0032 |
| VASP | r2scan+rvv10 (spin) | 500 | Co1Cl2 | 23.249 | 35 | −28.51585 |  | 0.0248 |
| VASP | r2scan+rvv10 (spin) | 500 | Co2Cl4 | 23.249 | 46 | −57.00877 |  | 0.0077 |
| VASP | r2scan+rvv10 (spin) | 500 | Ga1Co1 | 11.534 | 19 | −25.26483 |  | 0.0000 |
| VASP | r2scan+rvv10 (spin) | 600 | Ga1Co1 | 11.468 | 40 | −25.27892 | 0.056 | 0.0000 |
| VASP | r2scan+rvv10 | 500 | Ga1Co1 | 11.468 | 84 | −25.22951 |  | 0.0000 |
| VASP | r2scan+rvv10 (spin) | 500 | Ga1Co1 | 11.468 | 84 | −25.24813 |  | 0.0000 |
| VASP | r2scan+rvv10 (spin) | 500 | Ga2Co2 | 11.468 | 45 | −50.45326 |  | 0.0000 |
| VASP | r2scan+rvv10 (spin) | 500 | Ga1Co1 | 11.468 | 85 | −25.24669 |  | 0.0000 |
| VASP | r2scan+rvv10 (spin) | 500 | Ga2Co2 | 11.468 | 115 | −50.55526 |  | 0.0000 |
| VASP | r2scan+rvv10 (spin) | 500 | Ga2Co2 | 11.468 | 115 | −50.53357 |  | 0.0000 |
| VASP | r2scan+rvv10 (spin) | 500 | Ga4Co4 | 11.468 | 60 | −100.88664 |  | 0.1151 |
| VASP | r2scan+rvv10 (spin) | 600 | Ga2Co2 | 11.513 | 30 | −50.63552 | −0.020 | 0.0000 |
| VASP | r2scan+rvv10 (spin) | 600 | Ga2Co2 | 11.513 | 224 | −50.64525 | 0.157 | 0.0000 |
| VASP | r2scan+rvv10 (spin) | 500 | Ga4O6 | 10.505 | 20 | −99.73095 |  | 0.1002 |
| VASP | r2scan+rvv10 | 600 | Ga4O6 | 10.472 | 13 | −99.74657 | 0.013 | 0.0109 |
| VASP | r2scan+rvv10 | 600 | Ga4O6 | 10.472 | 58 | −99.75135 | 0.030 | 0.0109 |
| VASP | r2scan+rvv10 (spin) | 500 | Ga2Cl6 | 31.040 | 9 | −67.03652 |  | 0.1240 |
| VASP | r2scan+rvv10 | 600 | Ga2Cl6 | 28.426 | 7 | −67.10105 | 0.003 | 0.0040 |
| VASP | r2scan+rvv10 | 600 | Ga2Cl6 | 28.426 | 34 | −67.10170 | 0.054 | 0.0043 |
| VASP | r2scan+rvv10 (spin) | 500 | Co7Ga3 | 11.506 | 18 | −131.32838 |  | 0.1388 |
| VASP | r2scan+rvv10 (spin) | 600 | Co7Ga3 | 11.457 | 26 | −131.65278 | −0.104 | 0.0127 |
| VASP | r2scan+rvv10 | 500 | Co7Ga3 | 11.457 | 58 | −128.10592 |  | 0.4923 |
| VASP | r2scan+rvv10 (spin) | 500 | Co7Ga3 | 11.457 | 58 | −131.40126 |  | 0.0236 |
| VASP | r2scan+rvv10 (spin) | 500 | Co7Ga3 | 11.457 | 58 | −131.40127 |  | 0.0246 |
| VASP | r2scan+rvv10 (spin) | 500 | Co7Ga3 | 11.457 | 58 | −131.40127 |  | 0.0228 |
| VASP | r2scan+rvv10 (spin) | 500 | Co7Ga3 | 11.457 | 58 | −130.35403 |  | 0.5984 |
| VASP | r2scan+rvv10 (spin) | 500 | Co7Ga3 | 11.457 | 58 | −131.40127 |  | 0.0232 |
| VASP | r2scan+rvv10 (spin) | 500 | Co7Ga3 | 11.457 | 58 | −131.40127 |  | 0.0245 |
| VASP | r2scan+rvv10 (spin) | 500 | Co14Ga6 | 11.457 | 36 | −262.02692 |  | 0.2322 |
| VASP | r2scan+rvv10 (spin) | 500 | Co7Ga3 | 11.457 | 72 | −131.39901 |  | 0.0310 |
| VASP | r2scan+rvv10 (spin) | 500 | Co14Ga6 | 11.457 | 33 | −261.73989 |  | 0.2821 |
| VASP | r2scan+rvv10 (spin) | 600 | Co7Ga3 | 11.457 | 119 | −131.64211 | −0.569 | 0.0388 |
| VASP | r2scan+rvv10 (spin) | 500 | Ga2Cl6 | 32.870 | 9 | −66.98018 |  | 0.0373 |
| VASP | r2scan+rvv10 | 600 | Ga2Cl6 | 28.511 | 7 | −67.10074 | −0.038 | 0.0153 |
| VASP | r2scan+rvv10 | 600 | Ga2Cl6 | 28.511 | 34 | −67.10151 | 0.007 | 0.0165 |
| VASP | r2scan+rvv10 (spin) | 500 | Ga3Co5 | 11.701 | 18 | −103.57375 |  | 0.1785 |
| VASP | r2scan+rvv10 (spin) | 600 | Ga3Co5 | 11.481 | 24 | −103.78805 | −0.248 | 0.0093 |
| VASP | r2scan+rvv10 | 500 | Ga3Co5 | 11.481 | 54 | −102.09679 |  | 0.3824 |
| VASP | r2scan+rvv10 (spin) | 500 | Ga3Co5 | 11.481 | 54 | −103.62513 |  | 0.0090 |
| VASP | r2scan+rvv10 (spin) | 500 | Ga3Co5 | 11.481 | 54 | −102.73745 |  | 0.3474 |
| VASP | r2scan+rvv10 (spin) | 500 | Ga3Co5 | 11.481 | 54 | −103.62512 |  | 0.0077 |
| VASP | r2scan+rvv10 (spin) | 500 | Ga3Co5 | 11.481 | 54 | −103.62512 |  | 0.0075 |
| VASP | r2scan+rvv10 (spin) | 500 | Ga6Co10 | 11.481 | 44 | −206.75549 |  | 0.4422 |
| VASP | r2scan+rvv10 (spin) | 500 | Ga3Co5 | 11.481 | 58 | −103.63113 |  | 0.0140 |
| VASP | r2scan+rvv10 (spin) | 500 | Ga6Co10 | 11.481 | 36 | −206.54630 |  | 0.3909 |
| VASP | r2scan+rvv10 (spin) | 600 | Ga3Co5 | 11.481 | 96 | −103.79718 | −0.146 | 0.0213 |
